# A search for the first reaction for S370: Hg3Bi5Cl28

Its self-consistent runs, the preliminary ones and those for corrections included. Energies and band edges depend on the cutoff and k-points, and different programs and functionals share no zero
| Program | Functional | Cutoff (eV) | Cell | Å³/atom | k-points | Energy (eV) | Pressure (GPa) | Largest force (eV/Å) |
| --- | --- | --- | --- | --- | --- | --- | --- | --- |
| VASP | r2scan+rvv10 (spin) | 500 | Cl4 | 29.159 | 15 | −23.65406 |  | 0.0891 |
| VASP | r2scan+rvv10 | 600 | Cl4 | 25.712 | 12 | −23.71812 | 0.001 | 0.0038 |
| VASP | r2scan+rvv10 | 600 | Cl4 | 25.576 | 12 | −23.72197 | 0.000 | 0.0074 |
| VASP | r2scan+rvv10 | 600 | Cl4 | 25.576 | 42 | −23.72262 | 0.094 | 0.0053 |
| VASP | r2scan+rvv10 (spin) | 500 | Bi2Cl6 | 27.472 | 11 | −159.80792 |  | 0.0379 |
| VASP | r2scan+rvv10 | 600 | Bi2Cl6 | 25.738 | 8 | −159.85771 | 0.055 | 0.0153 |
| VASP | r2scan+rvv10 | 600 | Bi2Cl6 | 25.738 | 28 | −159.86136 | 0.116 | 0.0211 |
| VASP | r2scan+rvv10 (spin) | 500 | Hg4Cl8 | 28.817 | 8 | −250.47770 |  | 0.0342 |
| VASP | r2scan+rvv10 | 600 | Hg4Cl8 | 26.480 | 6 | −250.61967 | 0.037 | 0.0074 |
| VASP | r2scan+rvv10 | 600 | Hg4Cl8 | 26.524 | 6 | −250.61997 | 0.015 | 0.0015 |
| VASP | r2scan+rvv10 | 600 | Hg4Cl8 | 26.524 | 22 | −250.64598 | 0.061 | 0.0121 |
| VASP | r2scan+rvv10 (spin) | 500 | Mg4O8 | 9.434 | 8 | −85.56784 |  | 0.1088 |
| VASP | r2scan+rvv10 | 600 | Mg4O8 | 9.289 | 6 | −85.58660 | 0.085 | 0.0065 |
| VASP | r2scan+rvv10 | 600 | Mg4O8 | 9.289 | 22 | −85.58614 | 0.089 | 0.0067 |
| VASP | r2scan+rvv10 (spin) | 500 | Mg1O1 | 9.263 | 16 | −15.89598 |  | 0.0000 |
| VASP | r2scan+rvv10 | 600 | Mg1O1 | 9.173 | 16 | −15.89379 | 0.041 | 0.0000 |
| VASP | r2scan+rvv10 | 600 | Mg1O1 | 9.173 | 47 | −15.89402 | 0.042 | 0.0000 |
| VASP | r2scan+rvv10 (spin) | 500 | Mg12O12 | 9.341 | 7 | −189.66485 |  | 0.0317 |
| VASP | r2scan+rvv10 | 600 | Mg12O12 | 9.227 | 6 | −189.64492 | 0.024 | 0.0032 |
| VASP | r2scan+rvv10 | 600 | Mg12O12 | 9.227 | 14 | −189.64770 | 0.016 | 0.0028 |
| VASP | r2scan+rvv10 (spin) | 500 | Mg8O8 | 9.372 | 8 | −126.07959 |  | 0.0653 |
| VASP | r2scan+rvv10 | 600 | Mg8O8 | 9.251 | 8 | −126.07333 | 0.035 | 0.0068 |
| VASP | r2scan+rvv10 | 600 | Mg8O8 | 9.251 | 21 | −126.07379 | 0.041 | 0.0067 |
| VASP | r2scan+rvv10 (spin) | 500 | Mg1Cl2 | 23.414 | 10 | −22.14087 |  | 0.0087 |
| VASP | r2scan+rvv10 | 600 | Mg1Cl2 | 22.031 | 8 | −22.15665 | −0.005 | 0.0004 |
| VASP | r2scan+rvv10 | 600 | Mg1Cl2 | 22.031 | 40 | −22.15685 | 0.071 | 0.0010 |
| VASP | r2scan+rvv10 (spin) | 500 | Bi2Cl6 | 25.222 | 12 | −159.81692 |  | 0.1250 |
| VASP | r2scan+rvv10 | 600 | Bi2Cl6 | 25.045 | 8 | −159.82542 | 0.109 | 0.0078 |
| VASP | r2scan+rvv10 | 600 | Bi2Cl6 | 25.045 | 28 | −159.83935 | 0.067 | 0.0140 |
